# A swap for S1: PtPb3Cl10

Its self-consistent runs, the preliminary ones and those for corrections included. Energies and band edges depend on the cutoff and k-points, and different programs and functionals share no zero. A gap that is reported also takes in k-points off these meshes
| Program | Functional | Cutoff (eV) | Cell | Å³/atom | k-points | Energy (eV) | Band edges on its mesh (eV) | Pressure (GPa) | Largest force (eV/Å) |
| --- | --- | --- | --- | --- | --- | --- | --- | --- | --- |
| Our DFT code | r2scan+rvv10 | 500 | Pb6Pt2Cl20 | 26.818 | 10 | −118261.82114 | 3.6815 5.5335 | −0.036 | 0.0261 |
| Our DFT code | r2scan+rvv10 | 500 | Pb6Pt2Cl20 | 26.805 | 10 | −118261.82196 | 3.6864 5.5333 | −0.002 | 0.0026 |
| Our DFT code | r2scan+rvv10 | 500 | Pb6Pt2Cl20 | 26.805 | 31 | −118261.82280 | 3.6864 5.5476 | −0.003 | 0.0033 |
| Our DFT code | r2scan+rvv10 | 500 | Pt6Pb18Cl60 | 26.805 | 3 | −354783.90006 | 3.9524 5.5283 | 0.150 | 0.0126 |
| Our DFT code | r2scan+rvv10 (spin) | 500 | Pt6Pb18Cl60 | 26.805 | 3 | −354783.90006 | 3.9524 5.5283 | 0.150 | 0.0126 |
| Our DFT code | r2scan+rvv10 | 500 | Pb18Pt6Cl60 | 26.805 | 3 | −354782.95405 | 3.9385 4.7861 | 0.090 | 0.0101 |
| Our DFT code | r2scan+rvv10 (spin) | 500 | Pb18Pt6Cl60 | 26.805 | 3 | −354782.95405 | 3.9385 4.7861 | 0.090 | 0.0101 |
| Our DFT code | r2scan+rvv10 | 500 | Pt6Pb18Cl60 | 26.805 | 3 | −354782.89755 | 4.4191 4.9409 | 0.240 | 0.0219 |
| Our DFT code | r2scan+rvv10 (spin) | 500 | Pt6Pb18Cl60 | 26.805 | 3 | −354782.89755 | 4.4191 4.9409 | 0.240 | 0.0219 |
| Our DFT code | r2scan+rvv10 | 500 | Pb6Pt2Cl20 | 26.805 | 19 | −118261.82279 | 3.6737 5.5433 | −0.003 | 0.0033 |
| Our DFT code | r2scan+rvv10 | 500 | Pb6Pt2Cl20 | 26.805 | 10 | −118261.82196 | 3.6864 5.5334 |  |  |
| Our DFT code | r2scan+rvv10 | 500 | Pb6Pt2Cl20 | 26.805 | 7 | −118261.82255 | 3.6736 5.5556 | −0.002 | 0.0031 |
| Our DFT code | r2scan+rvv10 | 500 | Pt6Pb18Cl60 | 26.805 | 7 | −354783.89962 | 3.9503 5.5257 | 0.150 | 0.0128 |
| Our DFT code | r2scan+rvv10 | 500 | Pb18Pt6Cl60 | 26.805 | 3 | −354785.46761 | 3.6739 5.5555 | −0.002 | 0.0051 |
